# Phonons of F1-1 in DFT: Cs8Sr2Mn2HgPb3Br24

Calculated with VASP (r²SCAN+rVV10) and phonopy.

## The displacements

| Run | Atom | Displacement (Å) | Energy above the undisplaced cell (meV) | Restoring force over displacement (eV/Å²) | Electronic steps |
| --- | --- | --- | --- | --- | --- |
| 1 | Mn 1 | 0.0200 −0.0000 −0.0000 | 0.25 | 3.097 | 25 |
| 2 | Mn 1 | 0.0084 0.0182 −0.0000 | 0.75 | 2.945 | 29 |
| 3 | Mn 1 | 0.0000 0.0003 0.0200 | 1.35 | 4.997 | 27 |
| 4 | Mn 2 | 0.0200 −0.0000 −0.0000 | 0.84 | 2.697 | 26 |
| 5 | Mn 2 | 0.0084 0.0182 −0.0000 | 0.65 | 3.740 | 29 |
| 6 | Mn 2 | 0.0000 0.0003 0.0200 | 1.13 | 5.573 | 26 |
| 7 | Br 3 | 0.0200 −0.0000 −0.0000 | 0.48 | 2.331 | 25 |
| 8 | Br 3 | 0.0084 0.0182 −0.0000 | 0.47 | 2.998 | 27 |
| 9 | Br 3 | 0.0000 0.0003 0.0200 | 0.61 | 2.362 | 28 |
| 10 | Br 4 | 0.0200 −0.0000 −0.0000 | 0.38 | 1.818 | 27 |
| 11 | Br 4 | 0.0084 0.0182 −0.0000 | 0.61 | 2.561 | 26 |
| 12 | Br 4 | 0.0000 0.0003 0.0200 | 0.31 | 2.495 | 26 |
| 13 | Br 5 | 0.0200 −0.0000 −0.0000 | 0.64 | 2.911 | 28 |
| 14 | Br 5 | 0.0084 0.0182 −0.0000 | 0.48 | 2.863 | 27 |
| 15 | Br 5 | 0.0000 0.0003 0.0200 | 0.65 | 3.142 | 26 |
| 16 | Br 6 | 0.0200 −0.0000 −0.0000 | 0.20 | 1.530 | 26 |
| 17 | Br 6 | 0.0084 0.0182 −0.0000 | 0.35 | 1.986 | 25 |
| 18 | Br 6 | 0.0000 0.0003 0.0200 | 1.00 | 4.259 | 28 |
| 19 | Br 7 | 0.0200 −0.0000 −0.0000 | 0.31 | 1.525 | 26 |
| 20 | Br 7 | 0.0084 0.0182 −0.0000 | 0.32 | 2.218 | 26 |
| 21 | Br 7 | 0.0000 0.0003 0.0200 | 0.55 | 4.076 | 26 |
| 22 | Br 8 | 0.0200 −0.0000 −0.0000 | 0.31 | 1.496 | 24 |
| 23 | Br 8 | 0.0084 0.0182 −0.0000 | 0.48 | 2.063 | 26 |
| 24 | Br 8 | 0.0000 0.0003 0.0200 | 0.77 | 3.155 | 26 |
| 25 | Br 9 | 0.0200 −0.0000 −0.0000 | 0.38 | 1.810 | 27 |
| 26 | Br 9 | 0.0084 0.0182 −0.0000 | 0.57 | 2.427 | 27 |
| 27 | Br 9 | 0.0000 0.0003 0.0200 | 0.58 | 3.997 | 26 |
| 28 | Br 10 | 0.0200 −0.0000 −0.0000 | 0.33 | 1.587 | 25 |
| 29 | Br 10 | 0.0084 0.0182 −0.0000 | 0.44 | 1.993 | 29 |
| 30 | Br 10 | 0.0000 0.0003 0.0200 | 0.71 | 3.649 | 27 |
| 31 | Br 11 | 0.0200 −0.0000 −0.0000 | 0.69 | 3.062 | 26 |
| 32 | Br 11 | 0.0084 0.0182 −0.0000 | 0.68 | 2.782 | 26 |
| 33 | Br 11 | 0.0000 0.0003 0.0200 | 0.48 | 2.370 | 28 |
| 34 | Br 12 | 0.0200 −0.0000 −0.0000 | 0.74 | 2.576 | 27 |
| 35 | Br 12 | 0.0084 0.0182 −0.0000 | 0.40 | 2.543 | 26 |
| 36 | Br 12 | 0.0000 0.0003 0.0200 | 0.34 | 2.291 | 28 |
| 37 | Br 13 | 0.0200 −0.0000 −0.0000 | 0.59 | 3.148 | 25 |
| 38 | Br 13 | 0.0084 0.0182 −0.0000 | 0.69 | 2.864 | 28 |
| 39 | Br 13 | 0.0000 0.0003 0.0200 | 0.25 | 1.798 | 27 |
| 40 | Br 14 | 0.0200 −0.0000 −0.0000 | 0.50 | 2.582 | 28 |
| 41 | Br 14 | 0.0084 0.0182 −0.0000 | 0.36 | 2.608 | 27 |
| 42 | Br 14 | 0.0000 0.0003 0.0200 | 0.50 | 1.696 | 28 |
| 43 | Br 15 | 0.0200 −0.0000 −0.0000 | 0.45 | 2.334 | 26 |
| 44 | Br 15 | 0.0084 0.0182 −0.0000 | 0.34 | 2.411 | 30 |
| 45 | Br 15 | 0.0000 0.0003 0.0200 | 0.62 | 2.328 | 26 |
| 46 | Br 16 | 0.0200 −0.0000 −0.0000 | 0.37 | 1.773 | 27 |
| 47 | Br 16 | 0.0084 0.0182 −0.0000 | 0.62 | 2.296 | 25 |
| 48 | Br 16 | 0.0000 0.0003 0.0200 | 0.28 | 2.235 | 27 |
| 49 | Br 17 | 0.0200 −0.0000 −0.0000 | 0.18 | 2.100 | 24 |
| 50 | Br 17 | 0.0084 0.0182 −0.0000 | 0.92 | 3.258 | 28 |
| 51 | Br 17 | 0.0000 0.0003 0.0200 | 1.23 | 4.697 | 30 |
| 52 | Br 18 | 0.0200 −0.0000 −0.0000 | 0.47 | 2.145 | 26 |
| 53 | Br 18 | 0.0084 0.0182 −0.0000 | 0.55 | 2.852 | 27 |
| 54 | Br 18 | 0.0000 0.0003 0.0200 | 0.70 | 3.913 | 27 |
| 55 | Br 19 | 0.0200 −0.0000 −0.0000 | 0.32 | 1.547 | 24 |
| 56 | Br 19 | 0.0084 0.0182 −0.0000 | 0.33 | 2.314 | 26 |
| 57 | Br 19 | 0.0000 0.0003 0.0200 | 0.42 | 3.651 | 26 |
| 58 | Br 20 | 0.0200 −0.0000 −0.0000 | 0.30 | 1.417 | 28 |
| 59 | Br 20 | 0.0084 0.0182 −0.0000 | 0.53 | 2.155 | 26 |
| 60 | Br 20 | 0.0000 0.0003 0.0200 | 1.04 | 3.682 | 28 |
| 61 | Br 21 | 0.0200 −0.0000 −0.0000 | 0.27 | 1.576 | 27 |
| 62 | Br 21 | 0.0084 0.0182 −0.0000 | 0.81 | 2.002 | 26 |
| 63 | Br 21 | 0.0000 0.0003 0.0200 | 1.26 | 5.807 | 27 |
| 64 | Br 22 | 0.0200 −0.0000 −0.0000 | 0.35 | 1.675 | 29 |
| 65 | Br 22 | 0.0084 0.0182 −0.0000 | 0.41 | 2.242 | 24 |
| 66 | Br 22 | 0.0000 0.0003 0.0200 | 1.10 | 4.659 | 27 |
| 67 | Br 23 | 0.0200 −0.0000 −0.0000 | 0.58 | 3.115 | 25 |
| 68 | Br 23 | 0.0084 0.0182 −0.0000 | 0.49 | 2.505 | 24 |
| 69 | Br 23 | 0.0000 0.0003 0.0200 | 0.46 | 2.169 | 26 |
| 70 | Br 24 | 0.0200 −0.0000 −0.0000 | 0.25 | 2.409 | 27 |
| 71 | Br 24 | 0.0084 0.0182 −0.0000 | 0.11 | 2.708 | 27 |
| 72 | Br 24 | 0.0000 0.0003 0.0200 | 0.23 | 2.370 | 26 |
| 73 | Br 25 | 0.0200 −0.0000 −0.0000 | 0.67 | 3.194 | 25 |
| 74 | Br 25 | 0.0084 0.0182 −0.0000 | 0.67 | 2.635 | 25 |
| 75 | Br 25 | 0.0000 0.0003 0.0200 | 0.24 | 1.739 | 26 |
| 76 | Br 26 | 0.0200 −0.0000 −0.0000 | 0.58 | 2.749 | 25 |
| 77 | Br 26 | 0.0084 0.0182 −0.0000 | 0.40 | 2.834 | 26 |
| 78 | Br 26 | 0.0000 0.0003 0.0200 | 0.50 | 1.768 | 27 |
| 79 | Sr 27 | 0.0200 −0.0000 −0.0000 | 1.08 | 5.390 | 24 |
| 80 | Sr 27 | 0.0084 0.0182 −0.0000 | 0.99 | 4.745 | 26 |
| 81 | Sr 27 | 0.0000 0.0003 0.0200 | 0.93 | 5.115 | 28 |
| 82 | Sr 28 | 0.0200 −0.0000 −0.0000 | 0.96 | 4.347 | 27 |
| 83 | Sr 28 | 0.0084 0.0182 −0.0000 | 0.92 | 3.586 | 27 |
| 84 | Sr 28 | 0.0000 0.0003 0.0200 | 0.99 | 5.899 | 26 |
| 85 | Cs 29 | 0.0200 −0.0000 −0.0000 | 0.37 | 1.730 | 26 |
| 86 | Cs 29 | 0.0084 0.0182 −0.0000 | 0.32 | 1.673 | 28 |
| 87 | Cs 29 | 0.0000 0.0003 0.0200 | 0.40 | 1.945 | 26 |
| 88 | Cs 30 | 0.0200 −0.0000 −0.0000 | 0.33 | 1.884 | 25 |
| 89 | Cs 30 | 0.0084 0.0182 −0.0000 | 0.32 | 1.518 | 26 |
| 90 | Cs 30 | 0.0000 0.0003 0.0200 | 0.40 | 1.995 | 26 |
| 91 | Cs 31 | 0.0200 −0.0000 −0.0000 | 0.33 | 1.643 | 26 |
| 92 | Cs 31 | 0.0084 0.0182 −0.0000 | 0.35 | 1.761 | 28 |
| 93 | Cs 31 | 0.0000 0.0003 0.0200 | 0.38 | 1.846 | 27 |
| 94 | Cs 32 | 0.0200 −0.0000 −0.0000 | 0.38 | 1.861 | 31 |
| 95 | Cs 32 | 0.0084 0.0182 −0.0000 | 0.35 | 1.795 | 28 |
| 96 | Cs 32 | 0.0000 0.0003 0.0200 | 0.30 | 1.635 | 27 |
| 97 | Cs 33 | 0.0200 −0.0000 −0.0000 | 0.36 | 1.950 | 27 |
| 98 | Cs 33 | 0.0084 0.0182 −0.0000 | 0.30 | 1.756 | 26 |
| 99 | Cs 33 | 0.0000 0.0003 0.0200 | 0.39 | 1.949 | 25 |
| 100 | Cs 34 | 0.0200 −0.0000 −0.0000 | 0.22 | 1.543 | 26 |
| 101 | Cs 34 | 0.0084 0.0182 −0.0000 | 0.18 | 1.739 | 25 |
| 102 | Cs 34 | 0.0000 0.0003 0.0200 | 0.45 | 1.785 | 28 |
| 103 | Cs 35 | 0.0200 −0.0000 −0.0000 | 0.42 | 1.866 | 27 |
| 104 | Cs 35 | 0.0084 0.0182 −0.0000 | 0.39 | 1.924 | 28 |
| 105 | Cs 35 | 0.0000 0.0003 0.0200 | 0.29 | 1.731 | 27 |
| 106 | Cs 36 | 0.0200 −0.0000 −0.0000 | 0.37 | 1.854 | 29 |
| 107 | Cs 36 | 0.0084 0.0182 −0.0000 | 0.32 | 1.813 | 27 |
| 108 | Cs 36 | 0.0000 0.0003 0.0200 | 0.38 | 1.624 | 25 |
| 109 | Hg 37 | 0.0200 −0.0000 −0.0000 | 0.47 | 1.396 | 27 |
| 110 | Hg 37 | 0.0084 0.0182 −0.0000 | 0.31 | 2.425 | 27 |
| 111 | Hg 37 | 0.0000 0.0003 0.0200 | 1.70 | 9.617 | 30 |
| 112 | Pb 38 | 0.0200 −0.0000 −0.0000 | 0.73 | 3.716 | 25 |
| 113 | Pb 38 | 0.0084 0.0182 −0.0000 | 0.90 | 3.789 | 26 |
| 114 | Pb 38 | 0.0000 0.0003 0.0200 | 1.06 | 4.832 | 28 |
| 115 | Pb 39 | 0.0200 −0.0000 −0.0000 | 0.73 | 3.669 | 27 |
| 116 | Pb 39 | 0.0084 0.0182 −0.0000 | 0.85 | 3.721 | 25 |
| 117 | Pb 39 | 0.0000 0.0003 0.0200 | 0.99 | 4.563 | 27 |
| 118 | Pb 40 | 0.0200 −0.0000 −0.0000 | 0.81 | 3.982 | 26 |
| 119 | Pb 40 | 0.0084 0.0182 −0.0000 | 0.69 | 4.047 | 29 |
| 120 | Pb 40 | 0.0000 0.0003 0.0200 | 0.79 | 4.798 | 26 |
| 121 | Mn 1 | −0.0200 0.0000 0.0000 | 0.88 | 2.680 | 27 |
| 122 | Mn 1 | −0.0084 −0.0182 0.0000 | 0.56 | 3.572 | 26 |
| 123 | Mn 1 | −0.0000 −0.0003 −0.0200 | 0.62 | 4.664 | 26 |
| 124 | Mn 2 | −0.0200 0.0000 0.0000 | 0.33 | 3.237 | 27 |
| 125 | Mn 2 | −0.0084 −0.0182 0.0000 | 0.74 | 3.326 | 25 |
| 126 | Mn 2 | −0.0000 −0.0003 −0.0200 | 1.09 | 5.672 | 25 |
| 127 | Br 3 | −0.0200 0.0000 0.0000 | 0.45 | 2.313 | 25 |
| 128 | Br 3 | −0.0084 −0.0182 0.0000 | 0.71 | 2.904 | 29 |
| 129 | Br 3 | −0.0000 −0.0003 −0.0200 | 0.34 | 2.363 | 31 |
| 130 | Br 4 | −0.0200 0.0000 0.0000 | 0.35 | 1.833 | 28 |
| 131 | Br 4 | −0.0084 −0.0182 0.0000 | 0.43 | 2.633 | 26 |
| 132 | Br 4 | −0.0000 −0.0003 −0.0200 | 0.67 | 2.428 | 28 |
| 133 | Br 5 | −0.0200 0.0000 0.0000 | 0.52 | 2.936 | 26 |
| 134 | Br 5 | −0.0084 −0.0182 0.0000 | 0.64 | 2.791 | 26 |
| 135 | Br 5 | −0.0000 −0.0003 −0.0200 | 0.58 | 3.036 | 24 |
| 136 | Br 6 | −0.0200 0.0000 0.0000 | 0.41 | 1.487 | 26 |
| 137 | Br 6 | −0.0084 −0.0182 0.0000 | 0.45 | 1.970 | 24 |
| 138 | Br 6 | −0.0000 −0.0003 −0.0200 | 0.73 | 4.381 | 25 |
| 139 | Br 7 | −0.0200 0.0000 0.0000 | 0.31 | 1.524 | 26 |
| 140 | Br 7 | −0.0084 −0.0182 0.0000 | 0.57 | 2.237 | 27 |
| 141 | Br 7 | −0.0000 −0.0003 −0.0200 | 1.04 | 3.891 | 27 |
| 142 | Br 8 | −0.0200 0.0000 0.0000 | 0.29 | 1.491 | 27 |
| 143 | Br 8 | −0.0084 −0.0182 0.0000 | 0.34 | 2.048 | 27 |
| 144 | Br 8 | −0.0000 −0.0003 −0.0200 | 0.51 | 3.252 | 26 |
| 145 | Br 9 | −0.0200 0.0000 0.0000 | 0.34 | 1.804 | 26 |
| 146 | Br 9 | −0.0084 −0.0182 0.0000 | 0.41 | 2.470 | 26 |
| 147 | Br 9 | −0.0000 −0.0003 −0.0200 | 1.06 | 4.201 | 24 |
| 148 | Br 10 | −0.0200 0.0000 0.0000 | 0.30 | 1.598 | 28 |
| 149 | Br 10 | −0.0084 −0.0182 0.0000 | 0.35 | 1.982 | 27 |
| 150 | Br 10 | −0.0000 −0.0003 −0.0200 | 0.72 | 3.470 | 27 |
| 151 | Br 11 | −0.0200 0.0000 0.0000 | 0.52 | 3.052 | 28 |
| 152 | Br 11 | −0.0084 −0.0182 0.0000 | 0.45 | 2.860 | 26 |
| 153 | Br 11 | −0.0000 −0.0003 −0.0200 | 0.46 | 2.345 | 28 |
| 154 | Br 12 | −0.0200 0.0000 0.0000 | 0.28 | 2.601 | 27 |
| 155 | Br 12 | −0.0084 −0.0182 0.0000 | 0.60 | 2.484 | 27 |
| 156 | Br 12 | −0.0000 −0.0003 −0.0200 | 0.58 | 2.303 | 27 |
| 157 | Br 13 | −0.0200 0.0000 0.0000 | 0.68 | 3.177 | 26 |
| 158 | Br 13 | −0.0084 −0.0182 0.0000 | 0.47 | 2.936 | 27 |
| 159 | Br 13 | −0.0000 −0.0003 −0.0200 | 0.47 | 1.775 | 26 |
| 160 | Br 14 | −0.0200 0.0000 0.0000 | 0.54 | 2.596 | 26 |
| 161 | Br 14 | −0.0084 −0.0182 0.0000 | 0.66 | 2.538 | 26 |
| 162 | Br 14 | −0.0000 −0.0003 −0.0200 | 0.18 | 1.662 | 27 |
| 163 | Br 15 | −0.0200 0.0000 0.0000 | 0.48 | 2.338 | 26 |
| 164 | Br 15 | −0.0084 −0.0182 0.0000 | 0.62 | 2.365 | 26 |
| 165 | Br 15 | −0.0000 −0.0003 −0.0200 | 0.32 | 2.353 | 27 |
| 166 | Br 16 | −0.0200 0.0000 0.0000 | 0.34 | 1.776 | 27 |
| 167 | Br 16 | −0.0084 −0.0182 0.0000 | 0.31 | 2.344 | 25 |
| 168 | Br 16 | −0.0000 −0.0003 −0.0200 | 0.61 | 2.204 | 26 |
| 169 | Br 17 | −0.0200 0.0000 0.0000 | 0.66 | 2.102 | 27 |
| 170 | Br 17 | −0.0084 −0.0182 0.0000 | 0.38 | 3.220 | 27 |
| 171 | Br 17 | −0.0000 −0.0003 −0.0200 | 0.61 | 4.514 | 26 |
| 172 | Br 18 | −0.0200 0.0000 0.0000 | 0.37 | 2.220 | 24 |
| 173 | Br 18 | −0.0084 −0.0182 0.0000 | 0.59 | 2.920 | 26 |
| 174 | Br 18 | −0.0000 −0.0003 −0.0200 | 0.89 | 4.035 | 25 |
| 175 | Br 19 | −0.0200 0.0000 0.0000 | 0.31 | 1.544 | 28 |
| 176 | Br 19 | −0.0084 −0.0182 0.0000 | 0.60 | 2.345 | 25 |
| 177 | Br 19 | −0.0000 −0.0003 −0.0200 | 1.00 | 3.464 | 26 |
| 178 | Br 20 | −0.0200 0.0000 0.0000 | 0.27 | 1.423 | 27 |
| 179 | Br 20 | −0.0084 −0.0182 0.0000 | 0.33 | 2.138 | 24 |
| 180 | Br 20 | −0.0000 −0.0003 −0.0200 | 0.47 | 3.906 | 25 |
| 181 | Br 21 | −0.0200 0.0000 0.0000 | 0.35 | 1.550 | 26 |
| 182 | Br 21 | −0.0084 −0.0182 0.0000 | −0.01 | 2.026 | 27 |
| 183 | Br 21 | −0.0000 −0.0003 −0.0200 | 1.16 | 6.320 | 28 |
| 184 | Br 22 | −0.0200 0.0000 0.0000 | 0.33 | 1.678 | 29 |
| 185 | Br 22 | −0.0084 −0.0182 0.0000 | 0.49 | 2.235 | 28 |
| 186 | Br 22 | −0.0000 −0.0003 −0.0200 | 0.71 | 4.399 | 26 |
| 187 | Br 23 | −0.0200 0.0000 0.0000 | 0.66 | 3.118 | 27 |
| 188 | Br 23 | −0.0084 −0.0182 0.0000 | 0.51 | 2.564 | 27 |
| 189 | Br 23 | −0.0000 −0.0003 −0.0200 | 0.41 | 2.177 | 29 |
| 190 | Br 24 | −0.0200 0.0000 0.0000 | 0.68 | 2.360 | 27 |
| 191 | Br 24 | −0.0084 −0.0182 0.0000 | 0.95 | 2.635 | 28 |
| 192 | Br 24 | −0.0000 −0.0003 −0.0200 | 0.71 | 2.368 | 26 |
| 193 | Br 25 | −0.0200 0.0000 0.0000 | 0.60 | 3.166 | 30 |
| 194 | Br 25 | −0.0084 −0.0182 0.0000 | 0.39 | 2.713 | 27 |
| 195 | Br 25 | −0.0000 −0.0003 −0.0200 | 0.46 | 1.758 | 27 |
| 196 | Br 26 | −0.0200 0.0000 0.0000 | 0.52 | 2.745 | 31 |
| 197 | Br 26 | −0.0084 −0.0182 0.0000 | 0.72 | 2.746 | 28 |
| 198 | Br 26 | −0.0000 −0.0003 −0.0200 | 0.21 | 1.739 | 26 |
| 199 | Sr 27 | −0.0200 0.0000 0.0000 | 1.08 | 5.387 | 27 |
| 200 | Sr 27 | −0.0084 −0.0182 0.0000 | 0.90 | 4.764 | 27 |
| 201 | Sr 27 | −0.0000 −0.0003 −0.0200 | 1.08 | 4.971 | 28 |
| 202 | Sr 28 | −0.0200 0.0000 0.0000 | 0.78 | 4.356 | 26 |
| 203 | Sr 28 | −0.0084 −0.0182 0.0000 | 0.52 | 3.590 | 27 |
| 204 | Sr 28 | −0.0000 −0.0003 −0.0200 | 1.37 | 5.936 | 28 |
| 205 | Cs 29 | −0.0200 0.0000 0.0000 | 0.32 | 1.706 | 27 |
| 206 | Cs 29 | −0.0084 −0.0182 0.0000 | 0.34 | 1.638 | 26 |
| 207 | Cs 29 | −0.0000 −0.0003 −0.0200 | 0.39 | 2.028 | 26 |
| 208 | Cs 30 | −0.0200 0.0000 0.0000 | 0.42 | 1.884 | 25 |
| 209 | Cs 30 | −0.0084 −0.0182 0.0000 | 0.29 | 1.542 | 26 |
| 210 | Cs 30 | −0.0000 −0.0003 −0.0200 | 0.40 | 1.931 | 26 |
| 211 | Cs 31 | −0.0200 0.0000 0.0000 | 0.32 | 1.641 | 26 |
| 212 | Cs 31 | −0.0084 −0.0182 0.0000 | 0.36 | 1.776 | 27 |
| 213 | Cs 31 | −0.0000 −0.0003 −0.0200 | 0.37 | 1.846 | 29 |
| 214 | Cs 32 | −0.0200 0.0000 0.0000 | 0.37 | 1.862 | 27 |
| 215 | Cs 32 | −0.0084 −0.0182 0.0000 | 0.37 | 1.811 | 27 |
| 216 | Cs 32 | −0.0000 −0.0003 −0.0200 | 0.33 | 1.554 | 28 |
| 217 | Cs 33 | −0.0200 0.0000 0.0000 | 0.42 | 1.970 | 28 |
| 218 | Cs 33 | −0.0084 −0.0182 0.0000 | 0.40 | 1.715 | 26 |
| 219 | Cs 33 | −0.0000 −0.0003 −0.0200 | 0.41 | 2.065 | 27 |
| 220 | Cs 34 | −0.0200 0.0000 0.0000 | 0.40 | 1.549 | 27 |
| 221 | Cs 34 | −0.0084 −0.0182 0.0000 | 0.53 | 1.764 | 27 |
| 222 | Cs 34 | −0.0000 −0.0003 −0.0200 | 0.25 | 1.742 | 28 |
| 223 | Cs 35 | −0.0200 0.0000 0.0000 | 0.32 | 1.864 | 25 |
| 224 | Cs 35 | −0.0084 −0.0182 0.0000 | 0.38 | 1.932 | 27 |
| 225 | Cs 35 | −0.0000 −0.0003 −0.0200 | 0.40 | 1.743 | 28 |
| 226 | Cs 36 | −0.0200 0.0000 0.0000 | 0.38 | 1.858 | 28 |
| 227 | Cs 36 | −0.0084 −0.0182 0.0000 | 0.41 | 1.813 | 28 |
| 228 | Cs 36 | −0.0000 −0.0003 −0.0200 | 0.27 | 1.625 | 27 |
| 229 | Hg 37 | −0.0200 0.0000 0.0000 | 0.08 | 1.363 | 26 |
| 230 | Hg 37 | −0.0084 −0.0182 0.0000 | 0.66 | 2.418 | 29 |
| 231 | Hg 37 | −0.0000 −0.0003 −0.0200 | 2.11 | 9.468 | 27 |
| 232 | Pb 38 | −0.0200 0.0000 0.0000 | 0.76 | 3.723 | 26 |
| 233 | Pb 38 | −0.0084 −0.0182 0.0000 | 0.63 | 3.838 | 27 |
| 234 | Pb 38 | −0.0000 −0.0003 −0.0200 | 0.89 | 4.974 | 29 |
| 235 | Pb 39 | −0.0200 0.0000 0.0000 | 0.73 | 3.661 | 29 |
| 236 | Pb 39 | −0.0084 −0.0182 0.0000 | 0.65 | 3.767 | 29 |
| 237 | Pb 39 | −0.0000 −0.0003 −0.0200 | 0.86 | 4.737 | 24 |
| 238 | Pb 40 | −0.0200 0.0000 0.0000 | 0.77 | 3.987 | 27 |
| 239 | Pb 40 | −0.0084 −0.0182 0.0000 | 0.90 | 3.956 | 24 |
| 240 | Pb 40 | −0.0000 −0.0003 −0.0200 | 1.08 | 4.584 | 27 |

## The run that the report quotes

```
DAV:  24    -0.877085360057E+03   -0.11715E-05   -0.53607E-05  5832   0.331E-02    0.132E-02
DAV:  25    -0.877085358819E+03    0.12379E-05   -0.26687E-06  3248   0.186E-02    0.791E-03
DAV:  26    -0.877085361864E+03   -0.30450E-05   -0.33123E-06  3208   0.251E-02    0.380E-03
DAV:  27    -0.877085363601E+03   -0.17370E-05   -0.16583E-06  2808   0.174E-02    0.236E-03
DAV:  28    -0.877085362357E+03    0.12440E-05   -0.15565E-06  2784   0.130E-02    0.172E-03
DAV:  29    -0.877085360822E+03    0.15356E-05   -0.15370E-06  2704   0.101E-02    0.121E-03
DAV:  30    -0.877085359795E+03    0.10263E-05   -0.69354E-07  2504   0.128E-02
   1 F= -.87708536E+03 E0= -.87708536E+03  d E =-.180153E-31  mag=    10.0000
```

```
  FREE ENERGIE OF THE ION-ELECTRON SYSTEM (eV)
  ---------------------------------------------------
  free  energy   TOTEN  =      -877.08535980 eV

  energy  without entropy=     -877.08535980  energy(sigma->0) =     -877.08535980
 POSITION                                       TOTAL-FORCE (eV/Angst)
 -----------------------------------------------------------------------------------
      3.38077      3.43008      9.15016         0.019223     -0.023195     -0.026799
      5.47619      6.51463      7.48894        -0.004361      0.003069     -0.010019
     12.41282      9.36882      1.92293        -0.000718      0.007456     -0.009880
      1.14520      0.70996     14.58876        -0.001659     -0.003933      0.006747
      3.58835      4.64931      6.66884        -0.003617      0.006601      0.000390
     10.36655      5.15784      9.98656         0.002713      0.001794     -0.001484
      3.40590      7.07245     12.87354        -0.000022      0.006378      0.011466
     10.06800      3.05858      3.66278         0.000119     -0.004202     -0.009345
      3.42786      2.27143     11.45339        -0.000663     -0.005630      0.017348
     10.07278      7.77635      4.69212        -0.000233     -0.001720      0.000558
     12.44770      8.15650      8.25557        -0.006649     -0.002460      0.003908
      1.31058      1.94468      8.17586        -0.014458      0.014227      0.009988
      3.45977      3.58715     16.38698         0.001835     -0.006551      0.003072
     10.06441      6.38279      0.02132         0.000743      0.008934     -0.010777
      7.74317      9.34943      1.85690         0.000912      0.007546     -0.010434
      5.66093      0.64072     14.43243         0.000158     -0.007448      0.005244
      7.61401      4.54563      6.73222         0.015378     -0.053927      0.060587
      5.40757      5.21310      9.80127        -0.001439      0.000961      0.013513
      7.84623      6.99494     12.82237        -0.000323      0.006278      0.013157
      5.61445      2.89444      3.55166        -0.000772     -0.006630     -0.018103
      7.83498      2.33068     11.40341         0.006207     -0.065153      0.106956
      5.62012      7.50838      5.12394        -0.001430      0.005214     -0.012172
      7.63740      7.95211      8.30019         0.003086      0.001720      0.002971
      5.38739      1.73917      8.20925         0.013719      0.022921      0.015916
      7.80932      3.57537     16.35470        -0.001308     -0.006904      0.002419
      5.64376      6.68789     16.39909        -0.001080      0.010357     -0.009952
      1.13216      1.67644      1.04640         0.000039     -0.002801      0.006816
     10.09227      6.39403      7.28585        -0.012173     -0.013861      0.005232
     10.06660      9.05648     10.92207        -0.003018     -0.000131     -0.004565
      3.31518      0.78739      5.44715         0.002341     -0.001138      0.005001
     10.14235      4.28492     13.48367         0.001572      0.002142      0.000721
      3.42175      5.71030      2.90994         0.000369      0.000863      0.002344
      5.63098      9.17874     10.97224         0.003580      0.000938     -0.004077
      7.87623      0.83883      5.51996         0.004361      0.011687      0.000926
      5.59449      4.28609     13.47276        -0.004288      0.002238      0.003942
      7.79000      5.71268      2.86810         0.000071      0.002070      0.000965
      7.75444      3.27469      9.04378        -0.017820      0.089722     -0.182898
     12.32754      8.39050     15.39271         0.000640     -0.008568     -0.001599
      7.87871      8.37722     15.33533        -0.000057     -0.005891     -0.000574
      5.61796      1.54986      1.03815        -0.000979      0.007029      0.012494
 -----------------------------------------------------------------------------------
    total drift:                               -0.000839     -0.003796      0.005853
```

## Frequencies at the wave vectors that the supercell holds, in THz
